# A pull to the peak of the stress for F1-2: Sr6Ti3Ge2RuO18

Its self-consistent runs, the preliminary ones and those for corrections included. Energies and band edges depend on the cutoff and k-points, and different programs and functionals share no zero. A gap that is reported also takes in k-points off these meshes
| Program | Functional | Cutoff (eV) | Cell | Å³/atom | k-points | Energy (eV) | Band edges on its mesh (eV) | Pressure (GPa) | Largest force (eV/Å) |
| --- | --- | --- | --- | --- | --- | --- | --- | --- | --- |
| Our DFT code | r2scan+rvv10 (spin) | 500 | Sr12Ti6Ge4Ru2O36 | 11.563 | 7 | −107192.30898 | 11.5632 11.9823 | −0.203 | 0.0858 |
| Our DFT code | r2scan+rvv10 (spin) | 500 | Sr12Ti6Ge4Ru2O36 | 11.551 | 10 | −107192.31155 | 11.5593 11.9981 | 0.000 | 0.0014 |
| Our DFT code | r2scan+rvv10 (spin) | 500 | Sr12Ti6Ge4Ru2O36 | 11.551 | 24 | −107192.31130 | 11.5801 11.9981 | 0.000 | 0.0012 |
| Our DFT code | r2scan+rvv10 (spin) | 500 | Sr12Ti6Ge4Ru2O36 | 11.551 | 22 | −107192.31144 | 11.5741 11.9981 | 0.000 | 0.0012 |
| Our DFT code | r2scan+rvv10 (spin) | 500 | Sr12Ti6Ge4Ru2O36 | 11.601 | 22 | −107192.24989 | 11.4872 11.9451 | −0.789 | 0.0022 |
| Our DFT code | r2scan+rvv10 (spin) | 500 | Sr12Ti6Ge4Ru2O36 | 11.732 | 22 | −107192.17513 | 11.2984 11.7546 | −2.912 | 0.0019 |
| Our DFT code | r2scan+rvv10 (spin) | 500 | Sr12Ti6Ge4Ru2O36 | 11.700 | 22 | −107192.18621 | 11.3434 11.8029 | −2.400 | 0.0013 |
| Our DFT code | r2scan+rvv10 (spin) | 500 | Sr12Ti6Ge4Ru2O36 | 11.600 | 22 | −107192.19878 | 11.4859 11.9464 | −0.766 | 0.0022 |
| Our DFT code | r2scan+rvv10 (spin) | 500 | Sr12Ti6Ge4Ru2O36 | 11.610 | 22 | −107192.25017 | 11.4736 11.9324 | −0.938 | 0.0014 |
| Our DFT code | r2scan+rvv10 (spin) | 500 | Sr12Ti6Ge4Ru2O36 | 11.781 | 22 | −107191.42563 | 11.1873 11.7505 | −3.030 | 0.0026 |
| Our DFT code | r2scan+rvv10 (spin) | 500 | Sr12Ti6Ge4Ru2O36 | 11.795 | 22 | −107191.42629 | 11.1675 11.7314 | −3.247 | 0.0017 |
| Our DFT code | r2scan+rvv10 (spin) | 500 | Sr12Ti6Ge4Ru2O36 | 12.028 | 22 | −107189.95746 | 10.9899 11.5849 | −1.972 | 0.0086 |
| Our DFT code | r2scan+rvv10 (spin) | 500 | Sr12Ti6Ge4Ru2O36 | 12.066 | 22 | −107189.96299 | 10.9393 11.5311 | −2.546 | 0.0099 |
| Our DFT code | r2scan+rvv10 (spin) | 500 | Sr12Ti6Ge4Ru2O36 | 11.703 | 22 | −107191.94772 | 11.3173 11.8291 | −2.221 | 0.0020 |
| Our DFT code | r2scan+rvv10 (spin) | 500 | Sr12Ti6Ge4Ru2O36 | 11.700 | 22 | −107191.94775 | 11.3215 11.8336 | −2.172 | 0.0024 |
| Our DFT code | r2scan+rvv10 (spin) | 500 | Sr12Ti6Ge4Ru2O36 | 11.913 | 22 | −107190.62348 | 11.0873 11.6552 | −2.581 | 0.0112 |
| Our DFT code | r2scan+rvv10 (spin) | 500 | Sr12Ti6Ge4Ru2O36 | 11.925 | 22 | −107190.62411 | 11.0706 11.6371 | −2.779 | 0.0102 |
| Our DFT code | r2scan+rvv10 (spin) | 500 | Sr12Ti6Ge4Ru2O36 | 11.748 | 22 | −107191.71230 | 11.2450 11.7817 | −2.742 | 0.0057 |
| Our DFT code | r2scan+rvv10 (spin) | 500 | Sr12Ti6Ge4Ru2O36 | 11.860 | 22 | −107190.97328 | 11.0648 11.6604 | −3.901 | 0.0120 |
